# A comparison of methods: TaVCu18As3PO24 (part 1 of 2)

The nominal charges in TaVCu18As3PO24 are Ta +5, V +5, Cu +1, As +5, P +5 and O -2.

VASP's OUTCAR for polymorph F2, relaxed in r2SCAN+D3(BJ)
  FREE ENERGIE OF THE ION-ELECTRON SYSTEM (eV)
  ---------------------------------------------------
  free  energy   TOTEN  =      -518.10716616 eV
  energy  without entropy=     -518.10716616  energy(sigma->0) =     -518.10716616
 Edisp (eV)   -6.04928
  in kB      -6.73444    -6.86479    -6.83881     0.00000    -0.00000     0.03465
  external pressure =       -6.81 kB  Pullay stress =        0.00 kB
 VOLUME and BASIS-vectors are now :
 -----------------------------------------------------------------------------
  energy-cutoff  :      600.00
  volume of cell :      547.56
      direct lattice vectors                 reciprocal lattice vectors
     4.734740661 -6.715611984  0.001082192     0.105590487 -0.074453378  0.052140552
     4.734740661  6.715611984  0.001082192     0.105590487  0.074453378  0.052140552
    -4.251293428  0.000000000  8.609347783    -0.000026545 -0.000000000  0.116139709
  length of vectors
     8.216885944  8.216885944  9.601789680     0.139324419  0.139324419  0.116139712

VASP's OUTCAR for polymorph F2, relaxed in r2SCAN+D4
  FREE ENERGIE OF THE ION-ELECTRON SYSTEM (eV)
  ---------------------------------------------------
  free  energy   TOTEN  =      -517.39012788 eV
  energy  without entropy=     -517.39012788  energy(sigma->0) =     -517.39012788
  Edisp (eV):   -5.28660
  in kB     -10.18917   -10.31651   -10.32882     0.00000    -0.00000     0.03781
  external pressure =      -10.28 kB  Pullay stress =        0.00 kB
 VOLUME and BASIS-vectors are now :
 -----------------------------------------------------------------------------
  energy-cutoff  :      600.00
  volume of cell :      552.30
      direct lattice vectors                 reciprocal lattice vectors
     4.772684488 -6.715031403 -0.006786202     0.104837175 -0.074459816  0.052276256
     4.772684488  6.715031403 -0.006786202     0.104837175  0.074459816  0.052276256
    -4.299650279  0.000000000  8.622713631     0.000165017 -0.000000000  0.116055056
  length of vectors
     8.238337819  8.238337819  9.635257281     0.138808877  0.138808877  0.116055173

VASP's OUTCAR for polymorph F2, relaxed in r2SCAN+rVV10
  FREE ENERGIE OF THE ION-ELECTRON SYSTEM (eV)
  ---------------------------------------------------
  free  energy   TOTEN  =      -499.64209918 eV
  energy  without entropy=     -499.64209918  energy(sigma->0) =     -499.64209918
  in kB      -9.44292    -9.64429    -9.78288     0.00000    -0.00000    -0.05528
  external pressure =       -9.62 kB  Pullay stress =        0.00 kB
 VOLUME and BASIS-vectors are now :
 -----------------------------------------------------------------------------
  energy-cutoff  :      600.00
  volume of cell :      550.00
      direct lattice vectors                 reciprocal lattice vectors
     4.750648165 -6.718055417 -0.002464505     0.105275809 -0.074426299  0.052071547
     4.750648165  6.718055417 -0.002464505     0.105275809  0.074426299  0.052071547
    -4.263074522  0.000000000  8.618883997     0.000060206 -0.000000000  0.116054081
  length of vectors
     8.228057647  8.228057647  9.615558524     0.139045733  0.139045733  0.116054097

VASP's OUTCAR for polymorph F3, relaxed in r2SCAN+D3(BJ)
  FREE ENERGIE OF THE ION-ELECTRON SYSTEM (eV)
  ---------------------------------------------------
  free  energy   TOTEN  =      -517.50046756 eV
  energy  without entropy=     -517.50046756  energy(sigma->0) =     -517.50046756
 Edisp (eV)   -5.49737
  in kB      -8.19505    -8.07667    -7.97010     0.13988     0.01446    -0.30843
  external pressure =       -8.08 kB  Pullay stress =        0.00 kB
 VOLUME and BASIS-vectors are now :
 -----------------------------------------------------------------------------
  energy-cutoff  :      600.00
  volume of cell :      602.36
      direct lattice vectors                 reciprocal lattice vectors
     6.282410652 -0.008949577 -0.019505610     0.159390241  0.038876258  0.051627322
    -2.311341366  9.457015516  0.014563688     0.000278106  0.105746352  0.041054396
    -2.327117638 -3.932970030 10.146158646     0.000306023 -0.000077049  0.098599791
  length of vectors
     6.282447307  9.735381527 11.127814926     0.171994165  0.113436466  0.098600296

VASP's OUTCAR for polymorph F3, relaxed in r2SCAN+D4
  FREE ENERGIE OF THE ION-ELECTRON SYSTEM (eV)
  ---------------------------------------------------
  free  energy   TOTEN  =      -516.89359914 eV
  energy  without entropy=     -516.89359914  energy(sigma->0) =     -516.89359914
  Edisp (eV):   -4.85212
  in kB      -8.58516    -8.35799    -8.02733     0.13559    -0.11015    -0.18058
  external pressure =       -8.32 kB  Pullay stress =        0.00 kB
 VOLUME and BASIS-vectors are now :
 -----------------------------------------------------------------------------
  energy-cutoff  :      600.00
  volume of cell :      607.15
      direct lattice vectors                 reciprocal lattice vectors
     6.290772915 -0.029648717 -0.032935189     0.159419000  0.039296220  0.051727205
    -2.345514138  9.485798908  0.022492540     0.000711063  0.105499719  0.040843922
    -2.338858772 -3.931001102 10.194481101     0.000513464 -0.000105815  0.098169289
  length of vectors
     6.290928996  9.771505688 11.173650923     0.172146200  0.113132322  0.098170689

VASP's OUTCAR for polymorph F3, relaxed in r2SCAN+rVV10
  FREE ENERGIE OF THE ION-ELECTRON SYSTEM (eV)
  ---------------------------------------------------
  free  energy   TOTEN  =      -498.98614687 eV
  energy  without entropy=     -498.98614687  energy(sigma->0) =     -498.98614687
  in kB      -5.55529    -5.70268    -5.17381     0.05919     0.09535    -0.18305
  external pressure =       -5.48 kB  Pullay stress =        0.00 kB
 VOLUME and BASIS-vectors are now :
 -----------------------------------------------------------------------------
  energy-cutoff  :      600.00
  volume of cell :      600.16
      direct lattice vectors                 reciprocal lattice vectors
     6.279053313  0.006683376  0.008794399     0.159146169  0.038926908  0.051459885
    -2.306705167  9.435993825 -0.004095881    -0.000170465  0.105953386  0.041188651
    -2.310035103 -3.939353658 10.124004307    -0.000138314  0.000009051  0.098747108
  length of vectors
     6.279063028  9.713850162 11.106314988     0.171729226  0.113677852  0.098747205

VASP's OUTCAR for polymorph F1, relaxed in r2SCAN+D3(BJ)
  FREE ENERGIE OF THE ION-ELECTRON SYSTEM (eV)
  ---------------------------------------------------
  free  energy   TOTEN  =      -517.84870251 eV
  energy  without entropy=     -517.84870251  energy(sigma->0) =     -517.84870251
 Edisp (eV)   -5.58931
  in kB      -8.43389    -8.23235    -8.50626     0.07737     0.01348    -0.12579
  external pressure =       -8.39 kB  Pullay stress =        0.00 kB
 VOLUME and BASIS-vectors are now :
 -----------------------------------------------------------------------------
  energy-cutoff  :      600.00
  volume of cell :      591.74
      direct lattice vectors                 reciprocal lattice vectors
     8.006500165  0.003998444 -0.002708562     0.124881555  0.042359949  0.012393185
    -2.667290591  7.861902557  0.005293574    -0.000061868  0.127171419  0.004850768
    -0.811029418 -0.358913822  9.399213412     0.000036022 -0.000059415  0.106392721
  length of vectors
     8.006501622  8.302046672  9.440963966     0.132451347  0.127263913  0.106392744

VASP's OUTCAR for polymorph F1, relaxed in r2SCAN+D4
  FREE ENERGIE OF THE ION-ELECTRON SYSTEM (eV)
  ---------------------------------------------------
  free  energy   TOTEN  =      -517.21119051 eV
  energy  without entropy=     -517.21119051  energy(sigma->0) =     -517.21119051
  Edisp (eV):   -4.91776
  in kB      -8.19571    -8.15375    -8.20197     0.10386    -0.29788     0.00354
  external pressure =       -8.18 kB  Pullay stress =        0.00 kB
 VOLUME and BASIS-vectors are now :
 -----------------------------------------------------------------------------
  energy-cutoff  :      600.00
  volume of cell :      595.62
      direct lattice vectors                 reciprocal lattice vectors
     8.041388326  0.011667672  0.012261175     0.124276918  0.042182594  0.012141659
    -2.671383874  7.869804829  0.001858892    -0.000191626  0.127001768  0.004821887
    -0.797298148 -0.358307850  9.405642888    -0.000161969 -0.000080089  0.106302374
  length of vectors
     8.041406139  8.310843719  9.446173140     0.131801151  0.127093416  0.106302527

VASP's OUTCAR for polymorph F1, relaxed in r2SCAN+rVV10
  FREE ENERGIE OF THE ION-ELECTRON SYSTEM (eV)
  ---------------------------------------------------
  free  energy   TOTEN  =      -499.34809231 eV
  energy  without entropy=     -499.34809231  energy(sigma->0) =     -499.34809231
  in kB      -8.00608    -8.24120    -8.14323    -0.03577    -0.05250    -0.12597
  external pressure =       -8.13 kB  Pullay stress =        0.00 kB
 VOLUME and BASIS-vectors are now :
 -----------------------------------------------------------------------------
  energy-cutoff  :      600.00
  volume of cell :      591.76
      direct lattice vectors                 reciprocal lattice vectors
     7.997484691 -0.001078023 -0.003233456     0.125050000  0.042384150  0.012300310
    -2.667157958  7.869889700 -0.002478420     0.000019095  0.127074587  0.004862539
    -0.803000509 -0.359688976  9.403041865     0.000043006  0.000048069  0.106354075
  length of vectors
     7.997485418  8.309566872  9.444118926     0.132609262  0.127167587  0.106354095

VASP's OUTCAR for polymorph S52, relaxed in r2SCAN+D3(BJ)
  FREE ENERGIE OF THE ION-ELECTRON SYSTEM (eV)
  ---------------------------------------------------
  free  energy   TOTEN  =      -517.59414777 eV
  energy  without entropy=     -517.59414777  energy(sigma->0) =     -517.59414777
 Edisp (eV)   -5.45782
  in kB      -7.31863    -7.17402    -7.24300     0.08978     0.06987    -0.13511
  external pressure =       -7.25 kB  Pullay stress =        0.00 kB
 VOLUME and BASIS-vectors are now :
 -----------------------------------------------------------------------------
  energy-cutoff  :      600.00
  volume of cell :      606.73
      direct lattice vectors                 reciprocal lattice vectors
     6.859532705  0.003433173 -0.011288771     0.145711641 -0.013944331 -0.047312847
     0.921056317  9.622011990  0.000763066    -0.000101926  0.103940529 -0.030323922
     3.240283183  2.683791550  9.188271937     0.000179031 -0.000025764  0.108778783
  length of vectors
     6.859542853  9.665995038 10.105766343     0.153833781  0.108273655  0.108778933

VASP's OUTCAR for polymorph S52, relaxed in r2SCAN+D4
  FREE ENERGIE OF THE ION-ELECTRON SYSTEM (eV)
  ---------------------------------------------------
  free  energy   TOTEN  =      -516.99639935 eV
  energy  without entropy=     -516.99639935  energy(sigma->0) =     -516.99639935
  Edisp (eV):   -4.82559
  in kB      -7.69840    -7.58672    -7.64715     0.04595    -0.02286    -0.15544
  external pressure =       -7.64 kB  Pullay stress =        0.00 kB
 VOLUME and BASIS-vectors are now :
 -----------------------------------------------------------------------------
  energy-cutoff  :      600.00
  volume of cell :      611.31
      direct lattice vectors                 reciprocal lattice vectors
     6.888134564  0.008462546 -0.022271536     0.145042058 -0.014092858 -0.047147414
     0.931911476  9.662391475 -0.021302455    -0.000224498  0.103449284 -0.030125041
     3.241108368  2.677523132  9.170451602     0.000351730  0.000206081  0.108861402
  length of vectors
     6.888175767  9.707250991 10.088166144     0.153162286  0.107746567  0.108862165

VASP's OUTCAR for polymorph S52, relaxed in r2SCAN+rVV10
  FREE ENERGIE OF THE ION-ELECTRON SYSTEM (eV)
  ---------------------------------------------------
  free  energy   TOTEN  =      -499.07350732 eV
  energy  without entropy=     -499.07350732  energy(sigma->0) =     -499.07350732
  in kB      -8.20116    -8.16284    -8.15922     0.02578    -0.00842     0.02653
  external pressure =       -8.17 kB  Pullay stress =        0.00 kB
 VOLUME and BASIS-vectors are now :
 -----------------------------------------------------------------------------
  energy-cutoff  :      600.00
  volume of cell :      607.39
      direct lattice vectors                 reciprocal lattice vectors
     6.870965610 -0.000585908  0.000897245     0.145544970 -0.013907273 -0.047511322
     0.918600698  9.610500009  0.000881158     0.000012826  0.104054409 -0.030274083
     3.258508640  2.675925892  9.198748598    -0.000014198 -0.000008611  0.108717973
  length of vectors
     6.870965693  9.654301551 10.119062887     0.153733783  0.108369000  0.108717975

VASP's OUTCAR for polymorph S9, relaxed in r2SCAN+D3(BJ)
  FREE ENERGIE OF THE ION-ELECTRON SYSTEM (eV)
  ---------------------------------------------------
  free  energy   TOTEN  =      -518.00395668 eV
  energy  without entropy=     -518.00395668  energy(sigma->0) =     -518.00395668
 Edisp (eV)   -5.58733
  in kB      -7.23243    -7.18833    -7.31422    -0.04244     0.04229    -0.00621
  external pressure =       -7.24 kB  Pullay stress =        0.00 kB
 VOLUME and BASIS-vectors are now :
 -----------------------------------------------------------------------------
  energy-cutoff  :      600.00
  volume of cell :      592.06
      direct lattice vectors                 reciprocal lattice vectors
     7.988620891  0.006003827 -0.009662719     0.125158254  0.042605150  0.010104239
    -2.687068134  7.892979021  0.002691757    -0.000088747  0.126662846  0.005329203
    -0.623307467 -0.395430238  9.388083696     0.000128845  0.000007535  0.106526883
  length of vectors
     7.988628991  8.337833066  9.417058604     0.132596693  0.126774938  0.106526961

VASP's OUTCAR for polymorph S9, relaxed in r2SCAN+D4
  FREE ENERGIE OF THE ION-ELECTRON SYSTEM (eV)
  ---------------------------------------------------
  free  energy   TOTEN  =      -517.36962993 eV
  energy  without entropy=     -517.36962993  energy(sigma->0) =     -517.36962993
  Edisp (eV):   -4.91709
  in kB      -7.72356    -7.73867    -7.77517    -0.07091     0.20018    -0.05852
  external pressure =       -7.75 kB  Pullay stress =        0.00 kB
 VOLUME and BASIS-vectors are now :
 -----------------------------------------------------------------------------
  energy-cutoff  :      600.00
  volume of cell :      596.31
      direct lattice vectors                 reciprocal lattice vectors
     8.009349133 -0.002089297  0.003327231     0.124861099  0.042691144  0.009934959
    -2.702053088  7.906094305 -0.013980127     0.000030711  0.126504941  0.005508350
    -0.609229849 -0.409948461  9.418285430    -0.000044065  0.000172697  0.106181105
  length of vectors
     8.009350097  8.355095062  9.446868221     0.132331143  0.126624812  0.106181254

VASP's OUTCAR for polymorph S9, relaxed in r2SCAN+rVV10
  FREE ENERGIE OF THE ION-ELECTRON SYSTEM (eV)
  ---------------------------------------------------
  free  energy   TOTEN  =      -499.50107007 eV
  energy  without entropy=     -499.50107007  energy(sigma->0) =     -499.50107007
  in kB      -9.91202   -10.15275    -9.86150    -0.19278    -0.09420     0.10441
  external pressure =       -9.98 kB  Pullay stress =        0.00 kB
 VOLUME and BASIS-vectors are now :
 -----------------------------------------------------------------------------
  energy-cutoff  :      600.00
  volume of cell :      592.92
      direct lattice vectors                 reciprocal lattice vectors
     7.991261291  0.081470397 -0.123054813     0.124816512  0.043896870  0.008269974
    -2.773683289  7.870050196  0.088380819    -0.001196969  0.126573991  0.006068335
    -0.462704880 -0.454964013  9.398421451     0.001645496 -0.000615528  0.106452061
  length of vectors
     7.992623907  8.344987732  9.420796878     0.132568810  0.126725027  0.106466558

VASP's OUTCAR for polymorph S51, relaxed in r2SCAN+D3(BJ)
  FREE ENERGIE OF THE ION-ELECTRON SYSTEM (eV)
  ---------------------------------------------------
  free  energy   TOTEN  =      -518.18651631 eV
  energy  without entropy=     -518.18651631  energy(sigma->0) =     -518.18651631
 Edisp (eV)   -6.04012
  in kB      -8.16647    -8.02844    -8.05702     0.03701     0.09607    -0.04930
  external pressure =       -8.08 kB  Pullay stress =        0.00 kB
 VOLUME and BASIS-vectors are now :
 -----------------------------------------------------------------------------
  energy-cutoff  :      600.00
  volume of cell :      548.41
      direct lattice vectors                 reciprocal lattice vectors
     8.208295114 -0.008000536 -0.000104984     0.121870933  0.043400810  0.051035933
    -2.774204883  7.786414926  0.003100207     0.000125885  0.128452370  0.053474740
    -2.322429965 -3.570476141  8.582154523     0.000001445 -0.000045871  0.116502164
  length of vectors
     8.208299014  8.265862312  9.580989358     0.139071281  0.139138689  0.116502173

VASP's OUTCAR for polymorph S51, relaxed in r2SCAN+D4
  FREE ENERGIE OF THE ION-ELECTRON SYSTEM (eV)
  ---------------------------------------------------
  free  energy   TOTEN  =      -517.46682037 eV
  energy  without entropy=     -517.46682037  energy(sigma->0) =     -517.46682037
  Edisp (eV):   -5.28946
  in kB      -6.16344    -6.21757    -6.39940    -0.12744    -0.21958    -0.07391
  external pressure =       -6.26 kB  Pullay stress =        0.00 kB
 VOLUME and BASIS-vectors are now :
 -----------------------------------------------------------------------------
  energy-cutoff  :      600.00
  volume of cell :      551.79
      direct lattice vectors                 reciprocal lattice vectors
     8.218374414  0.017597843 -0.002480911     0.121602114  0.042906433  0.051094399
    -2.753305039  7.810915225 -0.006474283    -0.000257857  0.127979513  0.053609479
    -2.338931413 -3.604371220  8.593304285     0.000034913  0.000108808  0.116424813
  length of vectors
     8.218393630  8.281976045  9.607651668     0.138703546  0.138754454  0.116424869

VASP's OUTCAR for polymorph S51, relaxed in r2SCAN+rVV10
  FREE ENERGIE OF THE ION-ELECTRON SYSTEM (eV)
  ---------------------------------------------------
  free  energy   TOTEN  =      -499.72139010 eV
  energy  without entropy=     -499.72139010  energy(sigma->0) =     -499.72139010
  in kB     -10.15564   -10.02519   -10.07310    -0.04469    -0.00164     0.02767
  external pressure =      -10.08 kB  Pullay stress =        0.00 kB
 VOLUME and BASIS-vectors are now :
 -----------------------------------------------------------------------------
  energy-cutoff  :      600.00
  volume of cell :      550.09
      direct lattice vectors                 reciprocal lattice vectors
     8.215473774 -0.113555980  0.020385486     0.122158001  0.040891699  0.051882253
    -2.661497938  7.835527485  0.090883439     0.001626071  0.127536835  0.055119013
    -2.400031165 -3.657465962  8.533611708    -0.000309134 -0.001455958  0.116472718
  length of vectors
     8.216283823  8.275706740  9.589563892     0.138875759  0.138947451  0.116482228

VASP's OUTCAR for polymorph S23, relaxed in r2SCAN+D3(BJ)
  FREE ENERGIE OF THE ION-ELECTRON SYSTEM (eV)
  ---------------------------------------------------
  free  energy   TOTEN  =      -517.78484720 eV
  energy  without entropy=     -517.78484720  energy(sigma->0) =     -517.78484720
 Edisp (eV)   -5.54939
  in kB      -7.54536    -7.89743    -7.70835     0.03678    -0.01089    -0.02331
  external pressure =       -7.72 kB  Pullay stress =        0.00 kB
 VOLUME and BASIS-vectors are now :
 -----------------------------------------------------------------------------
  energy-cutoff  :      600.00
  volume of cell :      596.17
      direct lattice vectors                 reciprocal lattice vectors
     7.976001875  0.002354316  0.000867919     0.125362211  0.043228163  0.010367772
    -2.738648155  7.941921848  0.000799937    -0.000037820  0.125900457  0.006040898
    -0.622500828 -0.451711929  9.410387733    -0.000011559 -0.000014689  0.106264077
  length of vectors
     7.976002270  8.400852159  9.441766160     0.133010709  0.126045305  0.106264079

VASP's OUTCAR for polymorph S23, relaxed in r2SCAN+D4
  FREE ENERGIE OF THE ION-ELECTRON SYSTEM (eV)
  ---------------------------------------------------
  free  energy   TOTEN  =      -517.16616896 eV
  energy  without entropy=     -517.16616896  energy(sigma->0) =     -517.16616896
  Edisp (eV):   -4.89688
  in kB      -8.76134    -8.82388    -8.87555     0.03036     0.05134    -0.05067
  external pressure =       -8.82 kB  Pullay stress =        0.00 kB
 VOLUME and BASIS-vectors are now :
 -----------------------------------------------------------------------------
  energy-cutoff  :      600.00
  volume of cell :      600.33
      direct lattice vectors                 reciprocal lattice vectors
     8.011501299 -0.002598710  0.004958851     0.124828383  0.043303717  0.010039143
    -2.756402120  7.948179861 -0.010808853     0.000036993  0.125836200  0.006178748
    -0.597768357 -0.462805183  9.429056052    -0.000065606  0.000121476  0.106056958
  length of vectors
     8.011503255  8.412575859  9.459313594     0.132507062  0.125987807  0.106057048

VASP's OUTCAR for polymorph S23, relaxed in r2SCAN+rVV10
  FREE ENERGIE OF THE ION-ELECTRON SYSTEM (eV)
  ---------------------------------------------------
  free  energy   TOTEN  =      -499.28852721 eV
  energy  without entropy=     -499.28852721  energy(sigma->0) =     -499.28852721
  in kB      -8.37414    -8.34555    -8.60121    -0.17160     0.04971    -0.13906
  external pressure =       -8.44 kB  Pullay stress =        0.00 kB
 VOLUME and BASIS-vectors are now :
 -----------------------------------------------------------------------------
  energy-cutoff  :      600.00
  volume of cell :      596.63
      direct lattice vectors                 reciprocal lattice vectors
     7.974191025  0.053704267 -0.096923176     0.125214440  0.044061272  0.008771331
    -2.794005516  7.925528910  0.073073749    -0.000766430  0.125842840  0.006671687
    -0.483178415 -0.502430402  9.421447365     0.001294089 -0.000522770  0.106179293
  length of vectors
     7.974960862  8.403916652  9.447198957     0.133030027  0.126021900  0.106188466

VASP's OUTCAR for polymorph S73, relaxed in r2SCAN+D3(BJ)
  FREE ENERGIE OF THE ION-ELECTRON SYSTEM (eV)
  ---------------------------------------------------
  free  energy   TOTEN  =      -518.14144955 eV
  energy  without entropy=     -518.14144955  energy(sigma->0) =     -518.14144955
 Edisp (eV)   -6.03978
  in kB      -8.87754    -8.90374    -8.78859     0.03382     0.03363     0.09131
  external pressure =       -8.86 kB  Pullay stress =        0.00 kB
 VOLUME and BASIS-vectors are now :
 -----------------------------------------------------------------------------
  energy-cutoff  :      600.00
  volume of cell :      548.35
      direct lattice vectors                 reciprocal lattice vectors
     8.223093307  0.001247213 -0.007668628     0.121649865  0.043767826  0.051219167
    -2.785780697  7.738665839  0.003617144     0.000028320  0.129207419  0.051381660
    -2.395753362 -3.426697481  8.618300449     0.000108233 -0.000015284  0.116056168
  length of vectors
     8.223096977  8.224812226  9.578987025     0.139060114  0.139049030  0.116056220

VASP's OUTCAR for polymorph S73, relaxed in r2SCAN+D4
  FREE ENERGIE OF THE ION-ELECTRON SYSTEM (eV)
  ---------------------------------------------------
  free  energy   TOTEN  =      -517.41989791 eV
  energy  without entropy=     -517.41989791  energy(sigma->0) =     -517.41989791
  Edisp (eV):   -5.29098
  in kB      -9.09464    -9.02289    -9.18109     0.08190     0.03631     0.01373
  external pressure =       -9.10 kB  Pullay stress =        0.00 kB
 VOLUME and BASIS-vectors are now :
 -----------------------------------------------------------------------------
  energy-cutoff  :      600.00
  volume of cell :      551.43
      direct lattice vectors                 reciprocal lattice vectors
     8.236835600  0.021527923 -0.011970112     0.121367073  0.043367656  0.051314547
    -2.771338432  7.759900789 -0.003497500    -0.000261773  0.128797354  0.051507952
    -2.412714255 -3.454582915  8.626038002     0.000168312  0.000112402  0.116020169
  length of vectors
     8.236872430  8.239926528  9.600201290     0.138722394  0.138715161  0.116020346

VASP's OUTCAR for polymorph S73, relaxed in r2SCAN+rVV10
  FREE ENERGIE OF THE ION-ELECTRON SYSTEM (eV)
  ---------------------------------------------------
  free  energy   TOTEN  =      -499.67561699 eV
  energy  without entropy=     -499.67561699  energy(sigma->0) =     -499.67561699
  in kB      -8.81510    -8.82603    -8.85393    -0.04361     0.17239    -0.22711
  external pressure =       -8.83 kB  Pullay stress =        0.00 kB
 VOLUME and BASIS-vectors are now :
 -----------------------------------------------------------------------------
  energy-cutoff  :      600.00
  volume of cell :      548.17
      direct lattice vectors                 reciprocal lattice vectors
     8.217079171  0.000928225 -0.029006433     0.121871714  0.043779523  0.050683796
    -2.785774996  7.738335706  0.014334489     0.000167026  0.129191576  0.051450248
    -2.354632044 -3.432557500  8.626796120     0.000409500 -0.000067465  0.116002816
  length of vectors
     8.217130420  8.224511372  9.578536128     0.139061887  0.139059768  0.116003558

VASP's OUTCAR for polymorph S629, relaxed in r2SCAN+D3(BJ)
  FREE ENERGIE OF THE ION-ELECTRON SYSTEM (eV)
  ---------------------------------------------------
  free  energy   TOTEN  =      -517.43233973 eV
  energy  without entropy=     -517.43233973  energy(sigma->0) =     -517.43233973
 Edisp (eV)   -6.03983
  in kB      -8.31313    -8.35918    -8.68676     0.00000     0.00000    -0.02887
  external pressure =       -8.45 kB  Pullay stress =        0.00 kB
 VOLUME and BASIS-vectors are now :
 -----------------------------------------------------------------------------
  energy-cutoff  :      600.00
  volume of cell :      548.66
      direct lattice vectors                 reciprocal lattice vectors
     5.051687420 -6.777430169 -0.001790863     0.098995422 -0.073774275  0.052447362
     5.051687420  6.777430169 -0.001790863     0.098995422  0.073774275  0.052447362
    -4.245807876 -0.000000000  8.014045393     0.000044244  0.000000000  0.124804366
  length of vectors
     8.452994066  8.452994066  9.069278256     0.134139715  0.134139715  0.124804374

VASP's OUTCAR for polymorph S629, relaxed in r2SCAN+D4
  FREE ENERGIE OF THE ION-ELECTRON SYSTEM (eV)
  ---------------------------------------------------
  free  energy   TOTEN  =      -516.67160539 eV
  energy  without entropy=     -516.67160539  energy(sigma->0) =     -516.67160539
  Edisp (eV):   -5.24946
  in kB      -8.25050    -8.18840    -8.00270    -0.00000     0.00000     0.13860
  external pressure =       -8.15 kB  Pullay stress =        0.00 kB
 VOLUME and BASIS-vectors are now :
 -----------------------------------------------------------------------------
  energy-cutoff  :      600.00
  volume of cell :      551.70
      direct lattice vectors                 reciprocal lattice vectors
     5.062099184 -6.792547510  0.002005872     0.098752525 -0.073610085  0.052308387
     5.062099184  6.792547510  0.002005872     0.098752525  0.073610085  0.052308387
    -4.248533657 -0.000000000  8.020767786    -0.000049393  0.000000000  0.124650180
  length of vectors
     8.471337194  8.471337194  9.076494594     0.133815818  0.133815818  0.124650190

VASP's OUTCAR for polymorph S629, relaxed in r2SCAN+rVV10
  FREE ENERGIE OF THE ION-ELECTRON SYSTEM (eV)
  ---------------------------------------------------
  free  energy   TOTEN  =      -498.94053563 eV
  energy  without entropy=     -498.94053563  energy(sigma->0) =     -498.94053563
  in kB      -7.35059    -7.59572    -7.54081     0.00000    -0.00000     0.12057
  external pressure =       -7.50 kB  Pullay stress =        0.00 kB
 VOLUME and BASIS-vectors are now :
 -----------------------------------------------------------------------------
  energy-cutoff  :      600.00
  volume of cell :      549.54
      direct lattice vectors                 reciprocal lattice vectors
     5.053519025 -6.786608835 -0.006140308     0.099004500 -0.073674498  0.052297981
     5.053519025  6.786608835 -0.006140308     0.099004500  0.073674498  0.052297981
    -4.234772661 -0.000000000  8.016782789     0.000151661 -0.000000000  0.124818431
  length of vectors
     8.461450923  8.461450923  9.066537695     0.134033211  0.134033211  0.124818523
